# A shear to the peak of the stress for F1-1: BaReMo5

Its self-consistent runs, the preliminary ones and those for corrections included. Energies and band edges depend on the cutoff and k-points, and different programs and functionals share no zero
| Program | Functional | Cutoff (eV) | Cell | Å³/atom | k-points | Energy (eV) | Pressure (GPa) | Largest force (eV/Å) |
| --- | --- | --- | --- | --- | --- | --- | --- | --- |
| Our DFT code | r2scan+rvv10 | 500 | Ba6Mo30Re6 | 21.639 | 15 | −250021.88872 | −0.001 | 0.0038 |
| Our DFT code | r2scan+rvv10 | 500 | Ba6Mo30Re6 | 21.639 | 25 | −250021.93181 | −0.007 | 0.0433 |
| Our DFT code | r2scan+rvv10 | 500 | Ba6Mo30Re6 | 21.639 | 30 | −250021.91027 | −0.009 | 0.0003 |
| Our DFT code | r2scan+rvv10 | 500 | Ba6Mo30Re6 | 21.855 | 30 | −250021.84568 | −1.125 | 0.0015 |
| Our DFT code | r2scan+rvv10 | 500 | Ba6Mo30Re6 | 21.855 | 30 | −250021.84697 | −1.150 | 0.0010 |
| Our DFT code | r2scan+rvv10 | 500 | Ba6Mo30Re6 | 21.855 | 30 | −250021.90590 | −0.185 | 0.0010 |
| Our DFT code | r2scan+rvv10 | 500 | Ba6Mo30Re6 | 21.655 | 30 | −250021.91038 | 0.002 | 0.0022 |
| Our DFT code | r2scan+rvv10 | 500 | Ba6Mo30Re6 | 21.701 | 30 | −250021.79894 | 0.085 | 0.0003 |
| Our DFT code | r2scan+rvv10 | 500 | Ba6Mo30Re6 | 21.820 | 30 | −250021.80081 | −0.002 | 0.0009 |
| Our DFT code | r2scan+rvv10 | 500 | Ba6Mo30Re6 | 21.808 | 30 | −250021.80087 | −0.001 | 0.0014 |
| Our DFT code | r2scan+rvv10 | 500 | Ba6Mo30Re6 | 22.012 | 30 | −250021.90034 | −0.133 | 0.0004 |
| Our DFT code | r2scan+rvv10 | 500 | Ba6Mo30Re6 | 21.667 | 30 | −250021.91902 | 0.010 | 0.0006 |
| Our DFT code | r2scan+rvv10 | 500 | Ba6Mo30Re6 | 21.643 | 30 | −250021.91912 | −0.000 | 0.0004 |
